# More states and competing phases in DFT: Sr2Eu2MnMo12Pb7O36

DFT here is VASP in r²SCAN+rVV10.

EuMnO3, as DFT relaxed it:
Pnma; a 5.405, b 7.644, c 5.397, α 90.0, β 90.0, γ 90.0
Eu 4c 0.470 0.750 0.004
Mn 4a 0.500 0.500 0.500
O 8d 0.785 0.468 0.715
O 4c 0.990 0.250 0.063
Eu has 8 O at 2.39–2.66 Å; Mn has 6 O at 1.94–1.95 Å.

The relaxation of EuMnO3 on the coarser k-mesh, printed by the script:
step   energy/eV  volume/Å³  force/(eV/Å)  pressure/GPa  cycles
   1   -346.2346    225.009        0.0271        -1.038      50
   2  -346.24684    223.496        0.0122        -0.487      30
   3  -346.24782    222.651        0.0133         0.113      19
   4  -346.24781    222.805        0.0076         0.245      22
   5  -346.23879    224.456         0.058        -1.317      26
   6  -346.24797    222.993        0.0066        -0.056      22

VASP's OSZICAR for EuMnO3, on the final 6×6×5 k-mesh:
       N       E                     dE             d eps       ncg     rms          rms(c)
DAV:   1     0.474689065334E+04    0.47469E+04   -0.82809E+04 34080   0.260E+03
DAV:   2     0.933636938875E+03   -0.38133E+04   -0.34487E+04 34424   0.101E+03
DAV:   3    -0.170892705437E+03   -0.11045E+04   -0.95880E+03 48626   0.522E+02
DAV:   4    -0.412358272571E+03   -0.24147E+03   -0.21482E+03 56992   0.295E+02
DAV:   5    -0.440031531650E+03   -0.27673E+02   -0.26138E+02 57704   0.137E+02
DAV:   6    -0.442996396891E+03   -0.29649E+01   -0.27783E+01 59056   0.310E+01    0.107E+02
DAV:   7    -0.345675131195E+03    0.97321E+02   -0.10087E+02 53192   0.132E+02    0.540E+01
DAV:   8    -0.349467896631E+03   -0.37928E+01   -0.32771E+01 54840   0.509E+01    0.540E+01
DAV:   9    -0.346727578663E+03    0.27403E+01   -0.12950E+01 56056   0.521E+01    0.575E+01
DAV:  10    -0.349210471668E+03   -0.24829E+01   -0.36245E+00 56328   0.181E+01    0.717E+01
DAV:  11    -0.346511525025E+03    0.26989E+01   -0.65163E+00 53288   0.479E+01    0.438E+01
DAV:  12    -0.346244054983E+03    0.26747E+00   -0.20351E+00 52848   0.233E+01    0.248E+01
DAV:  13    -0.346277142029E+03   -0.33087E-01   -0.55789E-01 57888   0.435E+00    0.251E+01
DAV:  14    -0.346231533363E+03    0.45609E-01   -0.43886E-01 51632   0.106E+01    0.213E+01
DAV:  15    -0.346133151429E+03    0.98382E-01   -0.54706E-01 54168   0.860E+00    0.223E+01
DAV:  16    -0.346030629139E+03    0.10252E+00   -0.36864E-01 58568   0.389E+00    0.281E+01
DAV:  17    -0.346096377486E+03   -0.65748E-01   -0.18877E-01 58872   0.262E+00    0.232E+01
DAV:  18    -0.346256689413E+03   -0.16031E+00   -0.42590E-01 56120   0.618E+00    0.120E+01
DAV:  19    -0.346251460721E+03    0.52287E-02   -0.21125E-01 58744   0.300E+00    0.799E+00
DAV:  20    -0.346251997791E+03   -0.53707E-03   -0.83385E-02 56568   0.179E+00    0.616E+00
DAV:  21    -0.346250921961E+03    0.10758E-02   -0.48983E-02 57840   0.165E+00    0.579E+00
DAV:  22    -0.346260923640E+03   -0.10002E-01   -0.47769E-02 56384   0.153E+00    0.213E+00
DAV:  23    -0.346265665514E+03   -0.47419E-02   -0.23628E-02 57664   0.826E-01    0.226E+00
DAV:  24    -0.346269870495E+03   -0.42050E-02   -0.16135E-02 55688   0.752E-01    0.181E+00
DAV:  25    -0.346272085729E+03   -0.22152E-02   -0.12782E-02 58896   0.565E-01    0.199E+00
DAV:  26    -0.346274146076E+03   -0.20603E-02   -0.10238E-02 56968   0.602E-01    0.109E+00
DAV:  27    -0.346275390240E+03   -0.12442E-02   -0.79933E-03 55960   0.476E-01    0.228E-01
DAV:  28    -0.346276011917E+03   -0.62168E-03   -0.55671E-03 57040   0.378E-01    0.341E-01
DAV:  29    -0.346276506939E+03   -0.49502E-03   -0.40679E-03 58824   0.230E-01    0.137E-01
DAV:  30    -0.346276795054E+03   -0.28811E-03   -0.29954E-03 58680   0.210E-01    0.221E-01
DAV:  31    -0.346277050334E+03   -0.25528E-03   -0.22740E-03 59136   0.152E-01    0.105E-01
DAV:  32    -0.346277210619E+03   -0.16028E-03   -0.16817E-03 58712   0.146E-01    0.956E-02
DAV:  33    -0.346277354729E+03   -0.14411E-03   -0.12930E-03 58480   0.127E-01    0.627E-02
DAV:  34    -0.346277449755E+03   -0.95026E-04   -0.97337E-04 55824   0.108E-01    0.571E-02
DAV:  35    -0.346277519526E+03   -0.69770E-04   -0.72515E-04 49680   0.890E-02    0.594E-02
DAV:  36    -0.346277574800E+03   -0.55274E-04   -0.55283E-04 44400   0.804E-02    0.427E-02
DAV:  37    -0.346277617210E+03   -0.42410E-04   -0.42738E-04 38632   0.547E-02    0.426E-02
DAV:  38    -0.346277650407E+03   -0.33197E-04   -0.32957E-04 33112   0.568E-02    0.464E-02
DAV:  39    -0.346277674986E+03   -0.24579E-04   -0.25072E-04 26464   0.404E-02    0.485E-02
DAV:  40    -0.346277693941E+03   -0.18956E-04   -0.19709E-04 25080   0.434E-02    0.473E-02
DAV:  41    -0.346277709834E+03   -0.15893E-04   -0.15359E-04 22184   0.349E-02    0.487E-02
DAV:  42    -0.346277720828E+03   -0.10994E-04   -0.11827E-04 21960   0.388E-02    0.502E-02
DAV:  43    -0.346277729486E+03   -0.86578E-05   -0.95711E-05 22664   0.346E-02    0.559E-02
DAV:  44    -0.346277739487E+03   -0.10001E-04   -0.66422E-05 23480   0.520E-02    0.655E-02
DAV:  45    -0.346277742375E+03   -0.28880E-05   -0.53471E-05 22792   0.305E-02
   1 F= -.34627774E+03 E0= -.34622426E+03  d E =-.106967E+00  mag=    40.0001

Eu2O3, as DFT relaxed it:
Ia-3; a 10.839, b 10.839, c 10.839, α 90.0, β 90.0, γ 90.0
Eu 8b 0.250 0.250 0.250
Eu 24d 0.500 0.750 0.470
O 48e 0.150 0.381 0.388
Eu has 6 O at 2.29–2.37 Å.

The relaxation of Eu2O3 on the coarser k-mesh, printed by the script:
step   energy/eV  volume/Å³  force/(eV/Å)  pressure/GPa  cycles
   1  -890.44405    641.581        0.0352        -0.906      56
   2  -890.46029     636.71        0.0057        -0.014      18

VASP's OSZICAR for Eu2O3, on the final 5×5×5 k-mesh:
       N       E                     dE             d eps       ncg     rms          rms(c)
DAV:   1     0.664803374410E+04    0.66480E+04   -0.18000E+05 16860   0.207E+03
DAV:   2     0.153194542952E+04   -0.51161E+04   -0.42514E+04 15840   0.603E+02
DAV:   3    -0.564826956905E+03   -0.20968E+04   -0.16990E+04 19950   0.322E+02
DAV:   4    -0.986575550899E+03   -0.42175E+03   -0.39815E+03 21165   0.154E+02
DAV:   5    -0.101284787560E+04   -0.26272E+02   -0.25185E+02 25050   0.475E+01
DAV:   6    -0.101435481146E+04   -0.15069E+01   -0.14801E+01 27465   0.110E+01    0.172E+02
DAV:   7    -0.874176980799E+03    0.14018E+03   -0.18572E+02 23190   0.517E+01    0.147E+02
DAV:   8    -0.893261265036E+03   -0.19084E+02   -0.63636E+01 25575   0.441E+01    0.186E+02
DAV:   9    -0.897129223693E+03   -0.38680E+01   -0.12578E+01 25110   0.125E+01    0.217E+02
DAV:  10    -0.896802495970E+03    0.32673E+00   -0.31145E+00 24825   0.882E+00    0.207E+02
DAV:  11    -0.889999226960E+03    0.68033E+01   -0.12640E+01 24480   0.248E+01    0.169E+02
DAV:  12    -0.901434660701E+03   -0.11435E+02   -0.14649E+01 25800   0.421E+01    0.123E+02
DAV:  13    -0.914796353835E+03   -0.13362E+02   -0.73075E+00 24945   0.824E+00    0.114E+02
DAV:  14    -0.895151847496E+03    0.19645E+02   -0.40253E+00 22380   0.129E+01    0.959E+01
DAV:  15    -0.888052981355E+03    0.70989E+01   -0.98450E+00 26655   0.136E+01    0.623E+01
DAV:  16    -0.889084570817E+03   -0.10316E+01   -0.20775E+00 23685   0.533E+00    0.615E+01
DAV:  17    -0.889645880716E+03   -0.56131E+00   -0.88837E-01 27105   0.463E+00    0.546E+01
DAV:  18    -0.889934101502E+03   -0.28822E+00   -0.40342E-01 25740   0.426E+00    0.357E+01
DAV:  19    -0.890327033988E+03   -0.39293E+00   -0.19240E-01 25275   0.390E+00    0.339E+01
DAV:  20    -0.890403045731E+03   -0.76012E-01   -0.75820E-02 23865   0.119E+00    0.336E+01
DAV:  21    -0.890553171139E+03   -0.15013E+00   -0.10177E-01 23865   0.383E+00    0.208E+01
DAV:  22    -0.890437589378E+03    0.11558E+00   -0.20928E-01 25335   0.445E+00    0.146E+01
DAV:  23    -0.890413861010E+03    0.23728E-01   -0.22447E-01 26070   0.324E+00    0.609E+00
DAV:  24    -0.890443113550E+03   -0.29253E-01   -0.55001E-02 23460   0.253E+00    0.448E+00
DAV:  25    -0.890467005390E+03   -0.23892E-01   -0.36594E-02 29340   0.173E+00    0.532E+00
DAV:  26    -0.890479940971E+03   -0.12936E-01   -0.33844E-02 24135   0.233E+00    0.817E+00
DAV:  27    -0.890460706793E+03    0.19234E-01   -0.27844E-02 27360   0.179E+00    0.739E+00
DAV:  28    -0.890465150073E+03   -0.44433E-02   -0.13950E-02 26415   0.575E-01    0.498E+00
DAV:  29    -0.890470309173E+03   -0.51591E-02   -0.41268E-03 26835   0.321E-01    0.420E+00
DAV:  30    -0.890475479132E+03   -0.51700E-02   -0.28220E-03 27810   0.285E-01    0.299E+00
DAV:  31    -0.890477299228E+03   -0.18201E-02   -0.11884E-03 25740   0.158E-01    0.230E+00
DAV:  32    -0.890479300037E+03   -0.20008E-02   -0.59901E-04 28110   0.185E-01    0.155E+00
DAV:  33    -0.890479966227E+03   -0.66619E-03   -0.51986E-04 25125   0.252E-01    0.114E+00
DAV:  34    -0.890480365767E+03   -0.39954E-03   -0.13312E-03 25545   0.466E-01    0.666E-01
DAV:  35    -0.890480638889E+03   -0.27312E-03   -0.96094E-04 24585   0.127E-01    0.403E-01
DAV:  36    -0.890480824547E+03   -0.18566E-03   -0.13682E-04 20010   0.762E-02    0.324E-01
DAV:  37    -0.890480946030E+03   -0.12148E-03   -0.80433E-05 20355   0.885E-02    0.266E-01
DAV:  38    -0.890480999752E+03   -0.53721E-04   -0.83566E-05 20445   0.698E-02    0.121E-01
DAV:  39    -0.890481018109E+03   -0.18357E-04   -0.12478E-04 20415   0.132E-01    0.129E-01
DAV:  40    -0.890481096773E+03   -0.78664E-04   -0.92178E-05 24090   0.629E-02    0.108E-01
DAV:  41    -0.890481106083E+03   -0.93103E-05   -0.20250E-05 12090   0.176E-02
   1 F= -.89048111E+03 E0= -.89046077E+03  d E =-.406662E-01  mag=    96.0000

EuO, as DFT relaxed it:
Fm-3m; a 5.011, b 5.011, c 5.011, α 90.0, β 90.0, γ 90.0
Eu 4a 0.000 0.000 0.000
O 4b 0.500 0.000 0.000
Eu has 6 O at 2.51 Å.

The relaxation of EuO on the coarser k-mesh, printed by the script:
step  energy/eV  volume/Å³  force/(eV/Å)  pressure/GPa  cycles
   1    -50.968     31.822             0        -1.003      19
   2  -50.96837     31.453             0         0.187      15

VASP's OSZICAR for EuO, on the final 11×11×11 k-mesh:
       N       E                     dE             d eps       ncg     rms          rms(c)
DAV:   1     0.186820652005E+03    0.18682E+03   -0.11326E+04  8776   0.138E+03
DAV:   2    -0.211099135172E+02   -0.20793E+03   -0.17604E+03  7720   0.329E+02
DAV:   3    -0.528034838372E+02   -0.31694E+02   -0.28762E+02  8704   0.116E+02
DAV:   4    -0.546794300374E+02   -0.18759E+01   -0.18124E+01  9672   0.329E+01
DAV:   5    -0.548798561739E+02   -0.20043E+00   -0.19811E+00 13136   0.731E+00
DAV:   6    -0.548968205763E+02   -0.16964E-01   -0.16957E-01  9544   0.159E+00    0.355E+01
DAV:   7    -0.507906172328E+02    0.41062E+01   -0.16403E+01 11368   0.304E+01    0.329E+01
DAV:   8    -0.509992189671E+02   -0.20860E+00   -0.70017E-01 11720   0.732E+00    0.275E+01
DAV:   9    -0.509435410153E+02    0.55678E-01   -0.15959E+00 10216   0.101E+01    0.200E+01
DAV:  10    -0.509573409536E+02   -0.13800E-01   -0.78567E-02 10960   0.223E+00    0.149E+01
DAV:  11    -0.509784619533E+02   -0.21121E-01   -0.38997E-02 10408   0.186E+00    0.111E+01
DAV:  12    -0.509713267844E+02    0.71352E-02   -0.17736E-02 10696   0.165E+00    0.258E+00
DAV:  13    -0.509708286271E+02    0.49816E-03   -0.65998E-03 11624   0.815E-01    0.143E+00
DAV:  14    -0.509708197578E+02    0.88693E-05   -0.43301E-04 11056   0.156E-01    0.989E-01
DAV:  15    -0.509708705328E+02   -0.50775E-04   -0.36777E-04 11872   0.151E-01    0.256E-01
DAV:  16    -0.509708905708E+02   -0.20038E-04   -0.20375E-04  9800   0.115E-01    0.899E-02
DAV:  17    -0.509708930982E+02   -0.25274E-05   -0.23979E-05 11936   0.430E-02    0.303E-02
DAV:  18    -0.509708936570E+02   -0.55879E-06   -0.11968E-06  9888   0.775E-03
   1 F= -.50970894E+02 E0= -.50968024E+02  d E =-.573846E-02  mag=     6.9548

Sr3Mo2O7, as DFT relaxed it:
I4/mmm; a 3.928, b 3.928, c 20.754, α 90.0, β 90.0, γ 90.0
Sr 4e 0.500 0.500 0.813
Sr 2b 0.500 0.500 0.000
Mo 4e 0.500 0.500 0.598
O 8g 0.000 0.500 0.597
O 4e 0.500 0.500 0.697
O 2a 0.000 0.000 0.000
Sr has 9 or 12 O at 2.42–2.81 Å; Mo has 6 O at 1.96–2.06 Å.

The relaxation of Sr3Mo2O7 on the coarser k-mesh, printed by the script:
step   energy/eV  volume/Å³  force/(eV/Å)  pressure/GPa  cycles
   1  -185.22712     160.92        0.3232        -0.936       5
   2  -185.24847    159.622        0.0601         0.224      15
   3  -185.25448    159.479          0.08         0.341      14
   4  -185.25424    159.803        0.0081             0      15
   5  -185.24434    159.803        0.1047          0.33      21
   6  -185.24625    160.098        0.0395         0.013      16
   7  -185.24715    160.113        0.0098        -0.001      17

VASP's OSZICAR for Sr3Mo2O7, on the final 9×9×3 k-mesh:
       N       E                     dE             d eps       ncg     rms          rms(c)
DAV:   1     0.128574085013E+04    0.12857E+04   -0.59494E+04 14480   0.178E+03
DAV:   2    -0.650227516068E+02   -0.13508E+04   -0.12485E+04 19174   0.911E+02
DAV:   3    -0.249582519257E+03   -0.18456E+03   -0.18151E+03 24464   0.287E+02
DAV:   4    -0.255844409952E+03   -0.62619E+01   -0.61369E+01 23584   0.610E+01
DAV:   5    -0.256162084256E+03   -0.31767E+00   -0.31251E+00 24168   0.100E+01
DAV:   6    -0.256188088662E+03   -0.26004E-01   -0.25654E-01 23352   0.244E+00    0.304E+01
DAV:   7    -0.190216469691E+03    0.65972E+02   -0.20235E+01 23968   0.354E+01    0.171E+01
DAV:   8    -0.184865321307E+03    0.53511E+01   -0.34995E+01 23824   0.375E+01    0.131E+01
DAV:   9    -0.185275421701E+03   -0.41010E+00   -0.23088E+00 21660   0.101E+01    0.981E+00
DAV:  10    -0.185249293552E+03    0.26128E-01   -0.17048E-01 23373   0.289E+00    0.660E+00
DAV:  11    -0.185220143461E+03    0.29150E-01   -0.39055E-01 22357   0.599E+00    0.275E+00
DAV:  12    -0.185245694694E+03   -0.25551E-01   -0.11120E-01 21133   0.237E+00    0.830E-01
DAV:  13    -0.185256477434E+03   -0.10783E-01   -0.19528E-02 22669   0.900E-01    0.787E-01
DAV:  14    -0.185257097131E+03   -0.61970E-03   -0.16612E-03 22981   0.291E-01    0.651E-01
DAV:  15    -0.185258671040E+03   -0.15739E-02   -0.24720E-03 21517   0.380E-01    0.263E-01
DAV:  16    -0.185258932785E+03   -0.26174E-03   -0.95853E-04 22336   0.190E-01    0.148E-01
DAV:  17    -0.185258962726E+03   -0.29941E-04   -0.97492E-05 21592   0.840E-02    0.136E-01
DAV:  18    -0.185259027195E+03   -0.64469E-04   -0.15205E-04 21472   0.770E-02    0.755E-02
DAV:  19    -0.185259040001E+03   -0.12806E-04   -0.19984E-05 17368   0.306E-02    0.381E-02
DAV:  20    -0.185259041377E+03   -0.13761E-05   -0.62090E-06 12736   0.213E-02
   1 F= -.18525904E+03 E0= -.18524721E+03  d E =-.236533E-01  mag=     1.5332

